# Carrier masses: Rb3Er2Cl3O12, polymorph S2

The nominal charges in Rb3Er2Cl3O12 are Rb +1, Er +3, Cl +5 and O -2.

Band edges (VASP, r²SCAN without spin–orbit coupling; interpolated by BoltzTraP2)
| State | Share that it stands for at 300 K | k-points | Valence top (eV) | Conduction bottom (eV) | Gap (eV) | Fit's miss at held-out points (meV) |
| --- | --- | --- | --- | --- | --- | --- |
| S2 | 1.00 | 68 | 0.962 | 1.087 | 0.125 | 0.3 |

Spins
No Hubbard term is added. The moments were started parallel, which needn't be the lowest order, and the cell ended with 16.0 μB. That state is kept at every temperature. That parts the two spins' edges by 1 meV for holes and over 1.2 eV for electrons. Once heat disorders the moments both spins would count alike, which can double a band's effective density of states and add up to (k/e) ln 2 to the size of its Seebeck coefficient.

Effective masses at 300 K and a net doping of 10¹⁷ per cm³, in mₑ (BoltzTraP2; the conductivity mass is the harmonic mean of three perpendicular axes; k and [u v w], a lattice direction within 8°, refer to the cell that was run, which may be oblique and unlike the conventional one, and directions in round brackets are Cartesian in its frame; ± is the largest change with a tenth of the k-points left out)
| State | Carriers | Edge at k | Valleys there, with spin | Band's width (eV) | Conductivity mass | Lightest | Heaviest | Density-of-states mass |
| --- | --- | --- | --- | --- | --- | --- | --- | --- |
| S2 | holes | (0.5, 0, 0.5) | 2 | 0.29 | 3.39 ± 0.01 | 1.6 along [−1 2 0] | over 30 along [0 0 1] | 2.9 |
| S2 | electrons | (0, 0, 0.5) | 1 | 0.19 | 10.1 ± 0.1 | 4.5 along [0 1 0] | over 30 along [0 0 1] | 3.6 |

The undoped crystal, with the gap for atoms at rest as these bands have it
| State | T (K) | Gap (eV) | N_c (per cm³) | N_v (per cm³) | Carriers of each kind (per cm³) |
| --- | --- | --- | --- | --- | --- |
| S2 | 300 | 0.13 | 1.7×10²⁰ | 1.2×10²⁰ | 1.3×10¹⁹ |
| S2 | 600 | 0.13 | 4.6×10²⁰ | 3.2×10²⁰ | 1.1×10²⁰ |
| S2 | 900 | 0.13 | 8.5×10²⁰ | 6.4×10²⁰ | 3.3×10²⁰ |

No mobility from the Boltzmann equation
For holes and electrons: Moments that heat has disordered would scatter the carriers and change their bands, which this calculation leaves out.

Wall time and hardware
VASP, r²SCAN, the density and the bands at 68 k-points, with their fit; 40 atoms; 6846 s on 60 CPUs (AMD EPYC)
BoltzTraP2, four fits of the bands with their transport sums; 40 atoms; 10 s on 4 CPUs (Intel Xeon)
BoltzTraP2, one fit with the sums for the Hall factor; 40 atoms; 16 s on 16 CPUs (Intel Xeon)
